# Thermal expansion and heat capacity: Ba12Mg7Be2As6Cl24, polymorph F3

The nominal charges in Ba12Mg7Be2As6Cl24 are Ba +2, Mg +2, Be +2, As -3 and Cl -1.

Thermal expansion and heat capacity of polymorph F3, from harmonic phonons in the learned potential
Polymorph F3's values are those of ordering F3-1 (P1, 51 atoms) alone. It stands for 100% of the weight at 300 K, which is its own and that of any other orderings that weren't calculated and are assigned to it. It is periodic, so disorder among the sites isn't included.
| At 300 K | Value | Error bar | The bar covers |
| --- | --- | --- | --- |
| Volume expansion, first order (10⁻⁶/K) | 48.8 | ±11.1 | supercell, mesh and strain; the two theories |
| Volume expansion, quasi-harmonic over volume (10⁻⁶/K) | 59.8 | ±11.1 | the two theories; the fit's range |
| Grüneisen parameter, αBV/Cv | 1.11 | ±0.25 | supercell, mesh and strain; the two theories |
| Cp (J/(K mol of atoms)) | 23.91 | ±0.20 | supercell, mesh and strain; the expansion's bar |
| Vibrational entropy (J/(K mol of atoms)) | 37.31 | ±0.01 | supercell, mesh and strain |
| Static bulk modulus (GPa) | 31.3 | ±0.1 | supercell, mesh and strain |
| Bulk modulus, quasi-harmonic over volume (GPa) | 27.9 | ±0.3 | the fit's range |
| Cp (J/(g K)) | 0.389 | ±0.003 | supercell, mesh and strain; the expansion's bar |
| Debye temperature of the hot limit, from the mean square frequency (K) | 342 | not calculated | nothing |

Linear expansion of F3 at 300 K, to first order (10⁻⁶/K)
| Run | Along a | Along b | Along c | Least principal value | Middle | Greatest |
| --- | --- | --- | --- | --- | --- | --- |
| Main | 15.6 | 6.3 | 27.4 | 1.3 | 19.5 | 27.9 |
| Repeated with other settings | 15.6 | 7.5 | 27.0 | 4.1 | 18.2 | 27.6 |

Against temperature
| T (K) | Volume expansion, first order (10⁻⁶/K) | Volume expansion, quasi-harmonic over volume (10⁻⁶/K) | Cp, first order (J/(g K)) | Bulk modulus, quasi-harmonic over volume (GPa) |
| --- | --- | --- | --- | --- |
| 100 | 34.5 | 39.4 | 0.275 | 30.1 |
| 200 | 45.7 | 53.5 | 0.362 | 29.0 |
| 300 | 48.8 | 59.8 | 0.389 | 27.9 |
| 400 | 50.0 | 64.7 | 0.401 | 26.7 |
| 600 | 50.9 | 74.7 | 0.414 | 24.1 |
| 900 | 51.3 | 95.7 | 0.426 | 19.9 |

Sources of the error bar on the first-order volume expansion of F3, added in quadrature
| Source | Arithmetic | Change (10⁻⁶/K) |
| --- | --- | --- |
| supercell, mesh and strain | 49.84 − 48.77 | 1.07 |
| the two theories | 59.82 − 48.77 | 11.05 |

Limits and warnings
No bar covers anharmonicity beyond the quasi-harmonic level or the functional's error.
In F3 46% of the rms force at 600 K isn't harmonic, so its values at that temperature and above are rough.
No separate long-range electric term is added to the phonons, so the splitting of longitudinal from transverse optical modes is missing at Γ and rough near it.
Values above room temperature assume that the phase survives.

Wall time and hardware
The relaxation and the phonons at rest, under strain and at each volume, with their tests, in the learned potential, for F3 (51 atoms in the cell): 185 s on one H100 and 20 CPU cores, both shared with up to five other calculations.
